# Charges and bonding: KGdAl8O14, polymorph F2

The nominal charges in KGdAl8O14 are K +1, Gd +3, Al +3 and O -2.

Charges and bonding of KGdAl8O14 in polymorph F2
Structure: F2-1 (C2), 48 atoms, standing for 90% of the weight at 300 K
That share includes any other orderings that were assigned to it
Spins: collinear, with opposed sublattices, the lowest order found in this cell; U − J: Gd 4.4 eV, as calculated in VASP for this composition, from linear response
Method: Bader basins of the density in r²SCAN+U with rVV10, by critic2

Bader charges (e) and basin volumes (Å³), as each element's mean (± is the change with lighter settings and to HSE06, and at least 0.01)
K: +0.84 ± 0.01, nominal charge +1, volume 18.2
Gd: +2.25 ± 0.03, nominal charge +3, volume 16.3
Al: +2.49 ± 0.01, nominal charge +3, volume 3.4, sites from +2.47 to +2.52
O: -1.65 ± 0.01, nominal charge -2, volume 14.4, sites from -1.66 to -1.60
Nominal charges are assumed with the formula, for every polymorph alike, and need not be this structure's oxidation states

Hirshfeld charges (e), as each element's mean
K +0.41, Gd +0.84, Al +0.34, O -0.29

Least density on the line between neighbours (e/Å³), as a mean, with their mean distance and the ELF there
Al–O: 0.55 at 1.85 Å, ELF 0.72
Gd–O: 0.24 at 2.61 Å, ELF 0.10
K–O: 0.10 at 2.84 Å, ELF 0.03
K–Al: 0.06 at 3.25 Å, ELF 0.02
Only the outer shell of Al counts in this ELF, which raises it beside that element even where a bond is ionic. A high value there doesn't show covalent bonding.

Range of the smooth density's electrostatic energy at the nuclei, among each element's sites (eV; not core levels: no exchange, correlation or one-centre terms)
K 0.00, Gd 0.00, Al 0.49, O 1.06

Moments of 0.1 μB or more, in spheres (radii Gd 1.06 Å; the spin outside is missed, so projected moments can be larger)
Gd +6.93, -6.93

Wall time and hardware
r²SCAN+rVV10+U, self-consistent (for the charges), in VASP at 600 eV, 48 atoms of F2-1 (C2), 12 k-points, 186 bands: 2384 s on 16 CPU cores (AMD EPYC)
r²SCAN+rVV10+U, ELF of converged orbitals (for the charges), in VASP at 600 eV, 48 atoms of F2-1 (C2), 12 k-points, 188 bands: 20 s on 16 CPU cores (AMD EPYC)
r²SCAN+U, self-consistent (for the charges' error bars), in VASP at 500 eV, 48 atoms of F2-1 (C2), 4 k-points, 185 bands: 222 s on 16 CPU cores (AMD EPYC)
HSE06, self-consistent from converged r²SCAN+U orbitals (for the charges' error bars), in VASP at 500 eV, 48 atoms of F2-1 (C2), 4 k-points, 160 bands: 3044 s on 16 CPU cores (AMD EPYC)
Bader basins in critic2, 48 atoms of F2-1 (C2), grid 90×144×240: 15.5 s with 16 CPU threads (AMD EPYC)
Hirshfeld charges in critic2, 48 atoms of F2-1 (C2), grid 90×144×240: 49.4 s with 16 CPU threads (AMD EPYC)
